# A comparison of methods: KY6AgAuBr21 (part 1 of 2)

The nominal charges in KY6AgAuBr21 are K +1, Y +3, Ag +1, Au +1 and Br -1.

VASP's OUTCAR for polymorph F1, relaxed in r2SCAN+D3(BJ)
  FREE ENERGIE OF THE ION-ELECTRON SYSTEM (eV)
  ---------------------------------------------------
  free  energy   TOTEN  =     -1075.51333767 eV
  energy  without entropy=    -1075.51333767  energy(sigma->0) =    -1075.51333767
 Edisp (eV)   -6.83358
  in kB      -0.29535    -0.22898    -0.18340     0.06818    -0.02365    -0.01940
  external pressure =       -0.24 kB  Pullay stress =        0.00 kB
 VOLUME and BASIS-vectors are now :
 -----------------------------------------------------------------------------
  energy-cutoff  :      600.00
  volume of cell :     2038.05
      direct lattice vectors                 reciprocal lattice vectors
    11.133480411 -0.011505989 -0.005380252     0.089791941 -0.023486610 -0.006123037
     3.091306658 11.822660823 -0.016299121     0.000082934  0.084548965 -0.009196061
     1.495277593  1.681848101 15.476465198     0.000031303  0.000080878  0.064602424
  length of vectors
    11.133487656 12.220137129 15.639227703     0.093014543  0.085047645  0.064602482

VASP's OUTCAR for polymorph F1, relaxed in r2SCAN+D4
  FREE ENERGIE OF THE ION-ELECTRON SYSTEM (eV)
  ---------------------------------------------------
  free  energy   TOTEN  =     -1073.64615884 eV
  energy  without entropy=    -1073.64615884  energy(sigma->0) =    -1073.64615884
  Edisp (eV):   -4.80888
  in kB      -1.31151    -1.22107    -1.20292     0.03850    -0.03515    -0.00523
  external pressure =       -1.25 kB  Pullay stress =        0.00 kB
 VOLUME and BASIS-vectors are now :
 -----------------------------------------------------------------------------
  energy-cutoff  :      600.00
  volume of cell :     2100.97
      direct lattice vectors                 reciprocal lattice vectors
    11.266290608 -0.066246228  0.005374937     0.088628803 -0.022880882 -0.006254727
     3.070073964 11.910846310 -0.069337249     0.000496777  0.083778319 -0.008713664
     1.519815476  1.616013830 15.623959527    -0.000028285  0.000379670  0.063967744
  length of vectors
    11.266486653 12.300342338 15.780667004     0.091748139  0.084231712  0.063968877

VASP's OUTCAR for polymorph F1, relaxed in r2SCAN+rVV10
  FREE ENERGIE OF THE ION-ELECTRON SYSTEM (eV)
  ---------------------------------------------------
  free  energy   TOTEN  =     -1053.48213781 eV
  energy  without entropy=    -1053.48213781  energy(sigma->0) =    -1053.48213781
  in kB      -0.22539    -0.15191    -0.11174     0.08392    -0.02967    -0.02500
  external pressure =       -0.16 kB  Pullay stress =        0.00 kB
 VOLUME and BASIS-vectors are now :
 -----------------------------------------------------------------------------
  energy-cutoff  :      600.00
  volume of cell :     2016.45
      direct lattice vectors                 reciprocal lattice vectors
    11.080801065 -0.005808423  0.026320624     0.090247892 -0.023685252 -0.005946178
     3.095042264 11.790621315  0.009620030     0.000066577  0.084803295 -0.009314044
     1.461645916  1.694174819 15.435713361    -0.000153930 -0.000012465  0.064800770
  length of vectors
    11.080833847 12.190083271 15.597047287     0.093493476  0.085313274  0.064800954

VASP's OUTCAR for polymorph F2, relaxed in r2SCAN+D3(BJ)
  FREE ENERGIE OF THE ION-ELECTRON SYSTEM (eV)
  ---------------------------------------------------
  free  energy   TOTEN  =     -1075.84366903 eV
  energy  without entropy=    -1075.84366903  energy(sigma->0) =    -1075.84366903
 Edisp (eV)   -6.84763
  in kB      -0.45048    -0.41859    -0.32368     0.05375    -0.03585    -0.03583
  external pressure =       -0.40 kB  Pullay stress =        0.00 kB
 VOLUME and BASIS-vectors are now :
 -----------------------------------------------------------------------------
  energy-cutoff  :      600.00
  volume of cell :     2035.92
      direct lattice vectors                 reciprocal lattice vectors
    10.948392461 -0.003000181 -0.000252877     0.091331079 -0.023164838 -0.007920173
     3.014107093 11.886090988 -0.007287421     0.000022838  0.084120481 -0.009259361
     1.793117564  1.721343654 15.642677646     0.000001487  0.000038815  0.063923233
  length of vectors
    10.948392875 12.262302135 15.838928578     0.094555301  0.084628551  0.063923244

VASP's OUTCAR for polymorph F2, relaxed in r2SCAN+D4
  FREE ENERGIE OF THE ION-ELECTRON SYSTEM (eV)
  ---------------------------------------------------
  free  energy   TOTEN  =     -1073.95837694 eV
  energy  without entropy=    -1073.95837694  energy(sigma->0) =    -1073.95837694
  Edisp (eV):   -4.86415
  in kB      -0.40883    -0.38842    -0.32794     0.01238    -0.07030    -0.01563
  external pressure =       -0.38 kB  Pullay stress =        0.00 kB
 VOLUME and BASIS-vectors are now :
 -----------------------------------------------------------------------------
  energy-cutoff  :      600.00
  volume of cell :     2070.27
      direct lattice vectors                 reciprocal lattice vectors
    11.019462619 -0.022962107  0.008655701     0.090707145 -0.022875845 -0.008003074
     3.011994762 11.952658981 -0.027205755     0.000181317  0.083597071 -0.009064093
     1.814346749  1.699125131 15.707126139    -0.000049672  0.000157402  0.063654081
  length of vectors
    11.019489943 12.326350202 15.902600161     0.093888975  0.084087222  0.063654295

VASP's OUTCAR for polymorph F2, relaxed in r2SCAN+rVV10
  FREE ENERGIE OF THE ION-ELECTRON SYSTEM (eV)
  ---------------------------------------------------
  free  energy   TOTEN  =     -1053.82630699 eV
  energy  without entropy=    -1053.82630699  energy(sigma->0) =    -1053.82630699
  in kB      -0.40134    -0.34063    -0.26345     0.04450    -0.04872    -0.03270
  external pressure =       -0.34 kB  Pullay stress =        0.00 kB
 VOLUME and BASIS-vectors are now :
 -----------------------------------------------------------------------------
  energy-cutoff  :      600.00
  volume of cell :     2018.14
      direct lattice vectors                 reciprocal lattice vectors
    10.907525224 -0.053598857  0.017734607     0.091576027 -0.023695529 -0.007774483
     3.064373424 11.842049683  0.002509647     0.000429623  0.084335649 -0.009350884
     1.770389296  1.721422221 15.606852143    -0.000104130  0.000013365  0.064084758
  length of vectors
    10.907671332 12.232110671 15.800993846     0.094910955  0.084853552  0.064084844

VASP's OUTCAR for polymorph F3-1, relaxed in r2SCAN+D3(BJ)
  FREE ENERGIE OF THE ION-ELECTRON SYSTEM (eV)
  ---------------------------------------------------
  free  energy   TOTEN  =     -1075.88028540 eV
  energy  without entropy=    -1075.88028540  energy(sigma->0) =    -1075.88028540
 Edisp (eV)   -6.85241
  in kB      -0.31275    -0.24401    -0.18714     0.08118    -0.02379    -0.06585
  external pressure =       -0.25 kB  Pullay stress =        0.00 kB
 VOLUME and BASIS-vectors are now :
 -----------------------------------------------------------------------------
  energy-cutoff  :      600.00
  volume of cell :     2033.16
      direct lattice vectors                 reciprocal lattice vectors
    10.884346853 -0.003672282 -0.002300397     0.091866141 -0.022502437 -0.006271259
     2.902664144 11.853072353 -0.010597609     0.000026514  0.084351590 -0.009203293
     1.496584465  1.718641465 15.756297193     0.000013430  0.000053449  0.063459582
  length of vectors
    10.884347715 12.203314945 15.920251090     0.094789642  0.084852178  0.063459606

VASP's OUTCAR for polymorph F3-1, relaxed in r2SCAN+D4
  FREE ENERGIE OF THE ION-ELECTRON SYSTEM (eV)
  ---------------------------------------------------
  free  energy   TOTEN  =     -1073.98957587 eV
  energy  without entropy=    -1073.98957587  energy(sigma->0) =    -1073.98957587
  Edisp (eV):   -4.86691
  in kB      -0.16250    -0.07240    -0.04361     0.06665    -0.05676    -0.04778
  external pressure =       -0.09 kB  Pullay stress =        0.00 kB
 VOLUME and BASIS-vectors are now :
 -----------------------------------------------------------------------------
  energy-cutoff  :      600.00
  volume of cell :     2066.08
      direct lattice vectors                 reciprocal lattice vectors
    10.940702581 -0.020631581  0.006298166     0.091363529 -0.022243921 -0.006370127
     2.899230461 11.919436258 -0.039414422     0.000163225  0.083827322 -0.008939546
     1.514106283  1.685316706 15.831086942    -0.000035941  0.000217553  0.063147134
  length of vectors
    10.940723847 12.267031078 15.992377059     0.094247891  0.084302800  0.063147519

VASP's OUTCAR for polymorph F3-1, relaxed in r2SCAN+rVV10
  FREE ENERGIE OF THE ION-ELECTRON SYSTEM (eV)
  ---------------------------------------------------
  free  energy   TOTEN  =     -1053.85848774 eV
  energy  without entropy=    -1053.85848774  energy(sigma->0) =    -1053.85848774
  in kB      -0.22810    -0.17177    -0.09559     0.07748    -0.02054    -0.06519
  external pressure =       -0.17 kB  Pullay stress =        0.00 kB
 VOLUME and BASIS-vectors are now :
 -----------------------------------------------------------------------------
  energy-cutoff  :      600.00
  volume of cell :     2014.51
      direct lattice vectors                 reciprocal lattice vectors
    10.846683820 -0.050112158  0.036311317     0.092107973 -0.023003391 -0.006025805
     2.951147845 11.808174279  0.032559062     0.000421482  0.084606957 -0.009138827
     1.450548257  1.690617912 15.718583968    -0.000213651 -0.000122113  0.063651812
  length of vectors
    10.846860359 12.171413784 15.875646795     0.095128045  0.085100135  0.063652288

VASP's OUTCAR for polymorph S25, relaxed in r2SCAN+D3(BJ)
  FREE ENERGIE OF THE ION-ELECTRON SYSTEM (eV)
  ---------------------------------------------------
  free  energy   TOTEN  =     -1075.77555281 eV
  energy  without entropy=    -1075.77555281  energy(sigma->0) =    -1075.77555281
 Edisp (eV)   -6.81789
  in kB      -0.52598    -0.37070    -0.46825    -0.06222    -0.01023     0.04465
  external pressure =       -0.45 kB  Pullay stress =        0.00 kB
 VOLUME and BASIS-vectors are now :
 -----------------------------------------------------------------------------
  energy-cutoff  :      600.00
  volume of cell :     2045.51
      direct lattice vectors                 reciprocal lattice vectors
     9.837121252  0.009976164  0.004637888     0.101614108  0.027841015  0.028450985
    -3.351001120 12.243837526 -0.013070895    -0.000087644  0.081660687  0.010242469
    -4.169079841 -2.134020360 16.978344368    -0.000027825  0.000055262  0.058898671
  length of vectors
     9.837127404 12.694130010 17.612479868     0.109132981  0.082300569  0.058898704

VASP's OUTCAR for polymorph S25, relaxed in r2SCAN+D4
  FREE ENERGIE OF THE ION-ELECTRON SYSTEM (eV)
  ---------------------------------------------------
  free  energy   TOTEN  =     -1073.94667568 eV
  energy  without entropy=    -1073.94667568  energy(sigma->0) =    -1073.94667568
  Edisp (eV):   -4.88667
  in kB      -0.38757    -0.26352    -0.36873    -0.02993    -0.00764     0.05390
  external pressure =       -0.34 kB  Pullay stress =        0.00 kB
 VOLUME and BASIS-vectors are now :
 -----------------------------------------------------------------------------
  energy-cutoff  :      600.00
  volume of cell :     2080.91
      direct lattice vectors                 reciprocal lattice vectors
     9.900710693  0.042003453  0.022194003     0.100823768  0.027313608  0.028195895
    -3.332897835 12.327571847 -0.023944919    -0.000366771  0.081039712  0.010243791
    -4.172621592 -2.170718424 17.023384948    -0.000131963  0.000078380  0.058720373
  length of vectors
     9.900824667 12.770192206 17.661212431     0.108196459  0.081685401  0.058720573

VASP's OUTCAR for polymorph S25, relaxed in r2SCAN+rVV10
  FREE ENERGIE OF THE ION-ELECTRON SYSTEM (eV)
  ---------------------------------------------------
  free  energy   TOTEN  =     -1053.71862545 eV
  energy  without entropy=    -1053.71862545  energy(sigma->0) =    -1053.71862545
  in kB      -0.62114    -0.44745    -0.55299    -0.11445    -0.01377     0.03404
  external pressure =       -0.54 kB  Pullay stress =        0.00 kB
 VOLUME and BASIS-vectors are now :
 -----------------------------------------------------------------------------
  energy-cutoff  :      600.00
  volume of cell :     2029.10
      direct lattice vectors                 reciprocal lattice vectors
     9.810165339  0.043017882 -0.093919159     0.102073751  0.028482128  0.027530186
    -3.407804932 12.190677633  0.022919914    -0.000262380  0.081937515  0.010123418
    -3.992093852 -2.111400122 16.985906382     0.000564744  0.000046922  0.059010898
  length of vectors
     9.810709216 12.658052020 17.576001804     0.109490608  0.082560940  0.059013619

VASP's OUTCAR for polymorph F2-3, relaxed in r2SCAN+D3(BJ)
  FREE ENERGIE OF THE ION-ELECTRON SYSTEM (eV)
  ---------------------------------------------------
  free  energy   TOTEN  =     -1075.84366355 eV
  energy  without entropy=    -1075.84366355  energy(sigma->0) =    -1075.84366355
 Edisp (eV)   -6.85148
  in kB      -0.29808    -0.25811    -0.17078     0.06133    -0.02803    -0.06406
  external pressure =       -0.24 kB  Pullay stress =        0.00 kB
 VOLUME and BASIS-vectors are now :
 -----------------------------------------------------------------------------
  energy-cutoff  :      600.00
  volume of cell :     2033.24
      direct lattice vectors                 reciprocal lattice vectors
    10.882513961 -0.005009734 -0.005061745     0.091876221 -0.023123959 -0.007881379
     2.994469873 11.901317274 -0.010783934     0.000034505  0.084007513 -0.008959115
     1.767422156  1.673064697 15.694740237     0.000029655  0.000050264  0.063706916
  length of vectors
    10.882516291 12.272258104 15.882310841     0.095068784  0.084483898  0.063706942

VASP's OUTCAR for polymorph F2-3, relaxed in r2SCAN+D4
  FREE ENERGIE OF THE ION-ELECTRON SYSTEM (eV)
  ---------------------------------------------------
  free  energy   TOTEN  =     -1073.95614085 eV
  energy  without entropy=    -1073.95614085  energy(sigma->0) =    -1073.95614085
  Edisp (eV):   -4.86365
  in kB      -0.17084    -0.11158    -0.03816     0.03963    -0.05339    -0.06220
  external pressure =       -0.11 kB  Pullay stress =        0.00 kB
 VOLUME and BASIS-vectors are now :
 -----------------------------------------------------------------------------
  energy-cutoff  :      600.00
  volume of cell :     2067.79
      direct lattice vectors                 reciprocal lattice vectors
    10.946096160 -0.026341508 -0.001104820     0.091301048 -0.022822677 -0.007931120
     2.988650990 11.969313510 -0.038431890     0.000199987  0.083469060 -0.008715632
     1.780198146  1.642158522 15.767697406     0.000006885  0.000201847  0.063399002
  length of vectors
    10.946127910 12.336854447 15.952619583     0.094443945  0.083923097  0.063399324

VASP's OUTCAR for polymorph F2-3, relaxed in r2SCAN+rVV10
  FREE ENERGIE OF THE ION-ELECTRON SYSTEM (eV)
  ---------------------------------------------------
  free  energy   TOTEN  =     -1053.82589766 eV
  energy  without entropy=    -1053.82589766  energy(sigma->0) =    -1053.82589766
  in kB      -0.28827    -0.27023    -0.19254     0.04344    -0.04301    -0.05151
  external pressure =       -0.25 kB  Pullay stress =        0.00 kB
 VOLUME and BASIS-vectors are now :
 -----------------------------------------------------------------------------
  energy-cutoff  :      600.00
  volume of cell :     2015.53
      direct lattice vectors                 reciprocal lattice vectors
    10.846765529 -0.061871022  0.016880755     0.092070174 -0.023734042 -0.007821939
     3.057782645 11.854111894  0.023599880     0.000494442  0.084249123 -0.008916581
     1.754758190  1.646857987 15.657791788    -0.000100007 -0.000101395  0.063887838
  length of vectors
    10.846955122 12.242163226 15.841646417     0.095401281  0.084721099  0.063887997

VASP's OUTCAR for polymorph F2-4, relaxed in r2SCAN+D3(BJ)
  FREE ENERGIE OF THE ION-ELECTRON SYSTEM (eV)
  ---------------------------------------------------
  free  energy   TOTEN  =     -1075.83942197 eV
  energy  without entropy=    -1075.83942197  energy(sigma->0) =    -1075.83942197
 Edisp (eV)   -6.86272
  in kB      -0.42903    -0.36987    -0.31524     0.07469    -0.03364    -0.04590
  external pressure =       -0.37 kB  Pullay stress =        0.00 kB
 VOLUME and BASIS-vectors are now :
 -----------------------------------------------------------------------------
  energy-cutoff  :      600.00
  volume of cell :     2030.93
      direct lattice vectors                 reciprocal lattice vectors
    10.921261549 -0.003582570 -0.001546286     0.091555875 -0.023001922 -0.007717325
     2.980285662 11.866220342 -0.010782903     0.000026305  0.084257658 -0.009428999
     1.761078643  1.752850138 15.668404129     0.000009054  0.000055716  0.063815459
  length of vectors
    10.921262246 12.234762119 15.864197728     0.094716017  0.084783605  0.063815484

VASP's OUTCAR for polymorph F2-4, relaxed in r2SCAN+D4
  FREE ENERGIE OF THE ION-ELECTRON SYSTEM (eV)
  ---------------------------------------------------
  free  energy   TOTEN  =     -1073.94922815 eV
  energy  without entropy=    -1073.94922815  energy(sigma->0) =    -1073.94922815
  Edisp (eV):   -4.87221
  in kB      -0.37551    -0.30242    -0.25705     0.04118    -0.06622    -0.03731
  external pressure =       -0.31 kB  Pullay stress =        0.00 kB
 VOLUME and BASIS-vectors are now :
 -----------------------------------------------------------------------------
  energy-cutoff  :      600.00
  volume of cell :     2065.54
      direct lattice vectors                 reciprocal lattice vectors
    10.986710593 -0.028551661  0.002849896     0.090962140 -0.022675503 -0.007764811
     2.971003264 11.930307181 -0.035661579     0.000220000  0.083737853 -0.009199643
     1.773916842  1.724954847 15.743467575    -0.000015968  0.000193785  0.063498975
  length of vectors
    10.986748062 12.294729016 15.936719282     0.094066900  0.084241972  0.063499273

VASP's OUTCAR for polymorph F2-4, relaxed in r2SCAN+rVV10
  FREE ENERGIE OF THE ION-ELECTRON SYSTEM (eV)
  ---------------------------------------------------
  free  energy   TOTEN  =     -1053.82389506 eV
  energy  without entropy=    -1053.82389506  energy(sigma->0) =    -1053.82389506
  in kB      -0.63251    -0.58853    -0.53676     0.07835    -0.03265    -0.03028
  external pressure =       -0.59 kB  Pullay stress =        0.00 kB
 VOLUME and BASIS-vectors are now :
 -----------------------------------------------------------------------------
  energy-cutoff  :      600.00
  volume of cell :     2013.99
      direct lattice vectors                 reciprocal lattice vectors
    10.883209151 -0.051385925  0.016112484     0.091784959 -0.023503733 -0.007613474
     3.029678921 11.826755543  0.013929070     0.000412787  0.084459441 -0.009460103
     1.742861020  1.742407616 15.632198591    -0.000094973 -0.000051032  0.063986805
  length of vectors
    10.883342389 12.208656562 15.825270349     0.095051929  0.084988594  0.063986896

VASP's OUTCAR for polymorph S16, relaxed in r2SCAN+D3(BJ)
  FREE ENERGIE OF THE ION-ELECTRON SYSTEM (eV)
  ---------------------------------------------------
  free  energy   TOTEN  =     -1075.79772174 eV
  energy  without entropy=    -1075.79772174  energy(sigma->0) =    -1075.79772174
 Edisp (eV)   -6.84976
  in kB      -0.52828    -0.34962    -0.44770    -0.06093     0.01563     0.06596
  external pressure =       -0.44 kB  Pullay stress =        0.00 kB
 VOLUME and BASIS-vectors are now :
 -----------------------------------------------------------------------------
  energy-cutoff  :      600.00
  volume of cell :     2037.34
      direct lattice vectors                 reciprocal lattice vectors
     9.843658743  0.015845244  0.011126818     0.101507755  0.027850829  0.031545445
    -3.331991075 12.153193752 -0.008039021    -0.000144568  0.082250384  0.010766833
    -4.675214598 -2.235938910 17.018091926    -0.000066436  0.000020644  0.058745455
  length of vectors
     9.843677785 12.601680345 17.789674172     0.109884522  0.082952223  0.058745496

VASP's OUTCAR for polymorph S16, relaxed in r2SCAN+D4
  FREE ENERGIE OF THE ION-ELECTRON SYSTEM (eV)
  ---------------------------------------------------
  free  energy   TOTEN  =     -1073.95712854 eV
  energy  without entropy=    -1073.95712854  energy(sigma->0) =    -1073.95712854
  Edisp (eV):   -4.91022
  in kB      -0.38998    -0.23551    -0.35629    -0.02502     0.01567     0.06740
  external pressure =       -0.33 kB  Pullay stress =        0.00 kB
 VOLUME and BASIS-vectors are now :
 -----------------------------------------------------------------------------
  energy-cutoff  :      600.00
  volume of cell :     2071.51
      direct lattice vectors                 reciprocal lattice vectors
     9.908571348  0.050910544  0.020687023     0.100716894  0.027313514  0.031368593
    -3.310791512 12.228158760 -0.017257584    -0.000442140  0.081673958  0.010775526
    -4.697517286 -2.276891745 17.065134616    -0.000122540  0.000049485  0.058571881
  length of vectors
     9.908723732 12.668445245 17.845720051     0.108967470  0.082382904  0.058572030

VASP's OUTCAR for polymorph S16, relaxed in r2SCAN+rVV10
  FREE ENERGIE OF THE ION-ELECTRON SYSTEM (eV)
  ---------------------------------------------------
  free  energy   TOTEN  =     -1053.73743704 eV
  energy  without entropy=    -1053.73743704  energy(sigma->0) =    -1053.73743704
  in kB      -0.56659    -0.35027    -0.45234    -0.08808    -0.00053     0.05787
  external pressure =       -0.46 kB  Pullay stress =        0.00 kB
 VOLUME and BASIS-vectors are now :
 -----------------------------------------------------------------------------
  energy-cutoff  :      600.00
  volume of cell :     2020.63
      direct lattice vectors                 reciprocal lattice vectors
     9.814609649  0.022967265 -0.066250772     0.102032224  0.028313965  0.031044857
    -3.369985293 12.112178785  0.029096224    -0.000120127  0.082502150  0.010805097
    -4.557196435 -2.235217716 17.016305282     0.000397455 -0.000030834  0.058869557
  length of vectors
     9.814860123 12.572291851 17.757220589     0.110345088  0.083206786  0.058870907

VASP's OUTCAR for polymorph F2-6, relaxed in r2SCAN+D3(BJ)
  FREE ENERGIE OF THE ION-ELECTRON SYSTEM (eV)
  ---------------------------------------------------
  free  energy   TOTEN  =     -1075.86025486 eV
  energy  without entropy=    -1075.86025486  energy(sigma->0) =    -1075.86025486
 Edisp (eV)   -6.84845
  in kB      -0.30346    -0.27284    -0.15872     0.06601    -0.02746    -0.05958
  external pressure =       -0.25 kB  Pullay stress =        0.00 kB
 VOLUME and BASIS-vectors are now :
 -----------------------------------------------------------------------------
  energy-cutoff  :      600.00
  volume of cell :     2033.86
      direct lattice vectors                 reciprocal lattice vectors
    10.900817655 -0.010546153 -0.004899593     0.091710278 -0.023349898 -0.007496640
     3.031325431 11.909648494 -0.011389552     0.000077134  0.083937237 -0.009060124
     1.710071107  1.688772672 15.660140271     0.000028750  0.000053742  0.063847454
  length of vectors
    10.900823858 12.289377154 15.843493606     0.094932568  0.084424828  0.063847483

VASP's OUTCAR for polymorph F2-6, relaxed in r2SCAN+D4
  FREE ENERGIE OF THE ION-ELECTRON SYSTEM (eV)
  ---------------------------------------------------
  free  energy   TOTEN  =     -1074.00019446 eV
  energy  without entropy=    -1074.00019446  energy(sigma->0) =    -1074.00019446
  Edisp (eV):   -4.85270
  in kB      -0.57306    -0.55709    -0.42675     0.08949     0.00582    -0.02576
  external pressure =       -0.52 kB  Pullay stress =        0.00 kB
 VOLUME and BASIS-vectors are now :
 -----------------------------------------------------------------------------
  energy-cutoff  :      600.00
  volume of cell :     2082.65
      direct lattice vectors                 reciprocal lattice vectors
    10.973937235 -0.046627217 -0.005912759     0.091023598 -0.022910245 -0.007526875
     3.012269146 11.990585830 -0.069043495     0.000349149  0.083261653 -0.008578298
     1.714499779  1.620715320 15.800576107     0.000035588  0.000355254  0.063248530
  length of vectors
    10.974037884 12.363360423 15.975745146     0.094163839  0.083703118  0.063249538

VASP's OUTCAR for polymorph F2-6, relaxed in r2SCAN+rVV10
  FREE ENERGIE OF THE ION-ELECTRON SYSTEM (eV)
  ---------------------------------------------------
  free  energy   TOTEN  =     -1053.84197923 eV
  energy  without entropy=    -1053.84197923  energy(sigma->0) =    -1053.84197923
  in kB       0.17334     0.22983     0.30487     0.05598    -0.05654    -0.02267
  external pressure =        0.24 kB  Pullay stress =        0.00 kB
 VOLUME and BASIS-vectors are now :
 -----------------------------------------------------------------------------
  energy-cutoff  :      600.00
  volume of cell :     2011.87
      direct lattice vectors                 reciprocal lattice vectors
    10.856730747 -0.042000233  0.017654832     0.092028614 -0.023846178 -0.007444116
     3.076457316 11.863800022  0.028991995     0.000340453  0.084223720 -0.008994139
     1.692879166  1.660159737 15.610296922    -0.000104714 -0.000129454  0.064085404
  length of vectors
    10.856826342 12.256230298 15.789342615     0.095358905  0.084703279  0.064085620

VASP's OUTCAR for polymorph F3, relaxed in r2SCAN+D3(BJ)
  FREE ENERGIE OF THE ION-ELECTRON SYSTEM (eV)
  ---------------------------------------------------
  free  energy   TOTEN  =     -1075.64264585 eV
  energy  without entropy=    -1075.64264585  energy(sigma->0) =    -1075.64264585
 Edisp (eV)   -6.77296
  in kB      -0.37845    -0.24444    -0.23323     0.09431    -0.04865    -0.03576
  external pressure =       -0.29 kB  Pullay stress =        0.00 kB
 VOLUME and BASIS-vectors are now :
 -----------------------------------------------------------------------------
  energy-cutoff  :      600.00
  volume of cell :     2055.99
      direct lattice vectors                 reciprocal lattice vectors
    10.951176399  0.005696284 -0.007318543     0.091319391 -0.020005504 -0.008089181
     2.624980290 11.990218432 -0.019626000    -0.000048715  0.083398916 -0.007982100
     1.715340574  1.499461341 15.656266264     0.000042626  0.000095194  0.063858402
  length of vectors
    10.951180326 12.274210555 15.821170972     0.093834355  0.083780042  0.063858487

VASP's OUTCAR for polymorph F3, relaxed in r2SCAN+D4
  FREE ENERGIE OF THE ION-ELECTRON SYSTEM (eV)
  ---------------------------------------------------
  free  energy   TOTEN  =     -1073.80279430 eV
  energy  without entropy=    -1073.80279430  energy(sigma->0) =    -1073.80279430
  Edisp (eV):   -4.83157
  in kB      -0.28329    -0.12500    -0.15165     0.07863    -0.09011    -0.01968
  external pressure =       -0.19 kB  Pullay stress =        0.00 kB
 VOLUME and BASIS-vectors are now :
 -----------------------------------------------------------------------------
  energy-cutoff  :      600.00
  volume of cell :     2092.10
      direct lattice vectors                 reciprocal lattice vectors
    11.012173498 -0.017077563  0.002333390     0.090779762 -0.019709864 -0.008180515
     2.614626104 12.063541812 -0.050807417     0.000130091  0.082833726 -0.007710319
     1.735591758  1.462122087 15.737196669    -0.000013040  0.000270350  0.063520039
  length of vectors
    11.012186987 12.343738984 15.899982350     0.093254302  0.083191899  0.063520616
